# Tests for magnetic moments: Ba12Mg7Be2As6Cl24

The nominal charges in Ba12Mg7Be2As6Cl24 are Ba +2, Mg +2, Be +2, As -3 and Cl -1.

Our DFT code, spin-polarised r²SCAN, polymorph F2 (state F2-1), seeded moments: parallel (some lines and columns)
Crystal: 51 atoms, lattice volume = 1457.789 Å³
Starting moments: Σ|m| = 51 μB on 51 of 51 sites
SCF iter   1: F=-140502.050813 eV  dr2=8.34e1  M=0.084 μB ∫|m|=4.592 μB
SCF iter   2: F=-140535.907788 eV  dr2=2.80e1  M=0.000 μB ∫|m|=3.250 μB
SCF iter  10: F=-140548.798235 eV  dr2=6.96e-5  M=0.000 μB ∫|m|=0.158 μB
SCF iter  18: F=-140548.799145 eV  dr2=1.12e-10  M=0.000 μB ∫|m|=0.000 μB
SCF converged after 18 iterations
Magnetization: 0.0000 μB (226.0000 up, 226.0000 down)
Absolute magnetization: 0.0001 μB (∫|ρ↑−ρ↓|, with the PAW one-centre terms)
E sigma→0 (E₀):  -140548.799145 eV

Our DFT code, spin-polarised r²SCAN, polymorph F2 (state F2-1), seeded moments: opposed 1 (some lines and columns)
Crystal: 51 atoms, lattice volume = 1457.789 Å³
Starting moments: Σ|m| = 51 μB on 51 of 51 sites
SCF iter   1: F=-140500.923165 eV  dr2=8.41e1  M=-0.000 μB ∫|m|=5.934 μB
SCF iter   2: F=-140535.543252 eV  dr2=2.80e1  M=0.000 μB ∫|m|=4.278 μB
SCF iter  10: F=-140548.798007 eV  dr2=6.45e-5  M=0.000 μB ∫|m|=0.174 μB
SCF iter  18: F=-140548.799145 eV  dr2=5.78e-11  M=0.000 μB ∫|m|=0.000 μB
SCF converged after 18 iterations
Magnetization: 0.0000 μB (226.0000 up, 226.0000 down)
Absolute magnetization: 0.0001 μB (∫|ρ↑−ρ↓|, with the PAW one-centre terms)
E sigma→0 (E₀):  -140548.799145 eV

Our DFT code, spin-polarised r²SCAN, polymorph F2 (state F2-1), seeded moments: opposed 2 (some lines and columns)
Crystal: 51 atoms, lattice volume = 1457.789 Å³
Starting moments: Σ|m| = 51 μB on 51 of 51 sites
SCF iter   1: F=-140501.151564 eV  dr2=8.39e1  M=0.000 μB ∫|m|=5.338 μB
SCF iter   2: F=-140535.624924 eV  dr2=2.80e1  M=0.000 μB ∫|m|=3.892 μB
SCF iter  10: F=-140548.798101 eV  dr2=6.54e-5  M=0.000 μB ∫|m|=0.165 μB
SCF iter  18: F=-140548.799145 eV  dr2=6.01e-11  M=0.000 μB ∫|m|=0.000 μB
SCF converged after 18 iterations
Magnetization: 0.0000 μB (226.0000 up, 226.0000 down)
Absolute magnetization: 0.0001 μB (∫|ρ↑−ρ↓|, with the PAW one-centre terms)
E sigma→0 (E₀):  -140548.799145 eV

Our DFT code, spin-polarised r²SCAN, polymorph F3 (state F3-1), seeded moments: parallel (some lines and columns)
Crystal: 51 atoms, lattice volume = 1450.254 Å³
Starting moments: Σ|m| = 51 μB on 51 of 51 sites
SCF iter   1: F=-140502.431777 eV  dr2=8.27e1  M=0.163 μB ∫|m|=4.551 μB
SCF iter   2: F=-140535.857103 eV  dr2=2.78e1  M=0.000 μB ∫|m|=3.206 μB
SCF iter  10: F=-140548.692562 eV  dr2=7.76e-5  M=0.000 μB ∫|m|=0.148 μB
SCF iter  18: F=-140548.693355 eV  dr2=8.75e-11  M=0.000 μB ∫|m|=0.000 μB
SCF converged after 18 iterations
Magnetization: 0.0000 μB (226.0000 up, 226.0000 down)
Absolute magnetization: 0.0001 μB (∫|ρ↑−ρ↓|, with the PAW one-centre terms)
E sigma→0 (E₀):  -140548.693355 eV

Our DFT code, spin-polarised r²SCAN, polymorph F3 (state F3-1), seeded moments: opposed 1 (some lines and columns)
Crystal: 51 atoms, lattice volume = 1450.254 Å³
Starting moments: Σ|m| = 51 μB on 51 of 51 sites
SCF iter   1: F=-140501.736859 eV  dr2=8.29e1  M=0.000 μB ∫|m|=5.905 μB
SCF iter   2: F=-140535.415454 eV  dr2=2.79e1  M=0.000 μB ∫|m|=4.298 μB
SCF iter  10: F=-140548.692173 eV  dr2=7.23e-5  M=0.000 μB ∫|m|=0.176 μB
SCF iter  18: F=-140548.693355 eV  dr2=5.52e-11  M=0.000 μB ∫|m|=0.000 μB
SCF converged after 18 iterations
Magnetization: 0.0000 μB (226.0000 up, 226.0000 down)
Absolute magnetization: 0.0001 μB (∫|ρ↑−ρ↓|, with the PAW one-centre terms)
E sigma→0 (E₀):  -140548.693355 eV

Our DFT code, spin-polarised r²SCAN, polymorph F3 (state F3-1), seeded moments: opposed 2 (some lines and columns)
Crystal: 51 atoms, lattice volume = 1450.254 Å³
Starting moments: Σ|m| = 51 μB on 51 of 51 sites
SCF iter   1: F=-140502.075854 eV  dr2=8.26e1  M=0.000 μB ∫|m|=5.633 μB
SCF iter   2: F=-140535.491858 eV  dr2=2.79e1  M=0.000 μB ∫|m|=4.096 μB
SCF iter  10: F=-140548.692369 eV  dr2=7.81e-5  M=0.000 μB ∫|m|=0.157 μB
SCF iter  18: F=-140548.693355 eV  dr2=4.84e-11  M=0.000 μB ∫|m|=0.000 μB
SCF converged after 18 iterations
Magnetization: 0.0000 μB (226.0000 up, 226.0000 down)
Absolute magnetization: 0.0001 μB (∫|ρ↑−ρ↓|, with the PAW one-centre terms)
E sigma→0 (E₀):  -140548.693355 eV

Our DFT code, spin-polarised r²SCAN, polymorph S10, seeded moments: parallel (some lines and columns)
Crystal: 51 atoms, lattice volume = 1446.207 Å³
Starting moments: Σ|m| = 51 μB on 51 of 51 sites
SCF iter   1: F=-140502.936955 eV  dr2=8.27e1  M=0.000 μB ∫|m|=4.638 μB
SCF iter   2: F=-140535.611112 eV  dr2=2.83e1  M=0.000 μB ∫|m|=3.313 μB
SCF iter  10: F=-140548.670270 eV  dr2=8.62e-5  M=0.000 μB ∫|m|=0.154 μB
SCF iter  18: F=-140548.671129 eV  dr2=9.56e-11  M=0.000 μB ∫|m|=0.000 μB
SCF converged after 18 iterations
Magnetization: 0.0000 μB (226.0000 up, 226.0000 down)
Absolute magnetization: 0.0001 μB (∫|ρ↑−ρ↓|, with the PAW one-centre terms)
E sigma→0 (E₀):  -140548.671129 eV

Our DFT code, spin-polarised r²SCAN, polymorph S10, seeded moments: opposed 1 (some lines and columns)
Crystal: 51 atoms, lattice volume = 1446.207 Å³
Starting moments: Σ|m| = 51 μB on 51 of 51 sites
SCF iter   1: F=-140501.220317 eV  dr2=8.39e1  M=0.000 μB ∫|m|=5.960 μB
SCF iter   2: F=-140535.319046 eV  dr2=2.83e1  M=0.000 μB ∫|m|=4.369 μB
SCF iter  10: F=-140548.669973 eV  dr2=8.98e-5  M=0.000 μB ∫|m|=0.168 μB
SCF iter  18: F=-140548.671129 eV  dr2=5.60e-11  M=0.000 μB ∫|m|=0.000 μB
SCF converged after 18 iterations
Magnetization: 0.0000 μB (226.0000 up, 226.0000 down)
Absolute magnetization: 0.0001 μB (∫|ρ↑−ρ↓|, with the PAW one-centre terms)
E sigma→0 (E₀):  -140548.671129 eV

Our DFT code, spin-polarised r²SCAN, polymorph S10, seeded moments: opposed 2 (some lines and columns)
Crystal: 51 atoms, lattice volume = 1446.207 Å³
Starting moments: Σ|m| = 51 μB on 51 of 51 sites
SCF iter   1: F=-140501.364896 eV  dr2=8.38e1  M=0.000 μB ∫|m|=5.749 μB
SCF iter   2: F=-140535.387549 eV  dr2=2.82e1  M=0.000 μB ∫|m|=4.186 μB
SCF iter  10: F=-140548.669998 eV  dr2=8.84e-5  M=0.000 μB ∫|m|=0.167 μB
SCF iter  18: F=-140548.671129 eV  dr2=5.59e-11  M=0.000 μB ∫|m|=0.000 μB
SCF converged after 18 iterations
Magnetization: 0.0000 μB (226.0000 up, 226.0000 down)
Absolute magnetization: 0.0001 μB (∫|ρ↑−ρ↓|, with the PAW one-centre terms)
E sigma→0 (E₀):  -140548.671129 eV

Our DFT code, spin-polarised r²SCAN, polymorph S11, seeded moments: parallel (some lines and columns)
Crystal: 51 atoms, lattice volume = 1459.603 Å³
Starting moments: Σ|m| = 51 μB on 51 of 51 sites
SCF iter   1: F=-140505.422127 eV  dr2=7.90e1  M=0.000 μB ∫|m|=4.599 μB
SCF iter   2: F=-140536.030474 eV  dr2=2.75e1  M=0.000 μB ∫|m|=3.291 μB
SCF iter  10: F=-140548.620668 eV  dr2=7.61e-5  M=0.000 μB ∫|m|=0.134 μB
SCF iter  18: F=-140548.621304 eV  dr2=4.88e-11  M=0.000 μB ∫|m|=0.000 μB
SCF converged after 18 iterations
Magnetization: 0.0000 μB (226.0000 up, 226.0000 down)
Absolute magnetization: 0.0001 μB (∫|ρ↑−ρ↓|, with the PAW one-centre terms)
E sigma→0 (E₀):  -140548.621304 eV

Our DFT code, spin-polarised r²SCAN, polymorph S11, seeded moments: opposed 1 (some lines and columns)
Crystal: 51 atoms, lattice volume = 1459.603 Å³
Starting moments: Σ|m| = 51 μB on 51 of 51 sites
SCF iter   1: F=-140503.711755 eV  dr2=8.02e1  M=0.000 μB ∫|m|=5.869 μB
SCF iter   2: F=-140535.837885 eV  dr2=2.73e1  M=0.000 μB ∫|m|=4.304 μB
SCF iter  10: F=-140548.620235 eV  dr2=7.95e-5  M=0.000 μB ∫|m|=0.167 μB
SCF iter  18: F=-140548.621304 eV  dr2=5.41e-11  M=0.000 μB ∫|m|=0.000 μB
SCF converged after 18 iterations
Magnetization: 0.0000 μB (226.0000 up, 226.0000 down)
Absolute magnetization: 0.0001 μB (∫|ρ↑−ρ↓|, with the PAW one-centre terms)
E sigma→0 (E₀):  -140548.621304 eV

Our DFT code, spin-polarised r²SCAN, polymorph S11, seeded moments: opposed 2 (some lines and columns)
Crystal: 51 atoms, lattice volume = 1459.603 Å³
Starting moments: Σ|m| = 51 μB on 51 of 51 sites
SCF iter   1: F=-140503.557598 eV  dr2=8.04e1  M=0.000 μB ∫|m|=5.716 μB
SCF iter   2: F=-140535.871490 eV  dr2=2.73e1  M=0.000 μB ∫|m|=4.157 μB
SCF iter  10: F=-140548.620389 eV  dr2=8.49e-5  M=0.000 μB ∫|m|=0.155 μB
SCF iter  18: F=-140548.621304 eV  dr2=4.51e-11  M=0.000 μB ∫|m|=0.000 μB
SCF converged after 18 iterations
Magnetization: 0.0000 μB (226.0000 up, 226.0000 down)
Absolute magnetization: 0.0001 μB (∫|ρ↑−ρ↓|, with the PAW one-centre terms)
E sigma→0 (E₀):  -140548.621304 eV

Our DFT code, spin-polarised r²SCAN, polymorph S12, seeded moments: parallel (some lines and columns)
Crystal: 51 atoms, lattice volume = 1469.493 Å³
Starting moments: Σ|m| = 51 μB on 51 of 51 sites
SCF iter   1: F=-140509.283368 eV  dr2=7.57e1  M=0.000 μB ∫|m|=4.542 μB
SCF iter   2: F=-140536.471698 eV  dr2=2.77e1  M=0.000 μB ∫|m|=3.308 μB
SCF iter  10: F=-140548.810928 eV  dr2=8.42e-5  M=0.000 μB ∫|m|=0.142 μB
SCF iter  18: F=-140548.811713 eV  dr2=1.51e-10  M=0.000 μB ∫|m|=0.000 μB
SCF converged after 18 iterations
Magnetization: 0.0000 μB (226.0000 up, 226.0000 down)
Absolute magnetization: 0.0001 μB (∫|ρ↑−ρ↓|, with the PAW one-centre terms)
E sigma→0 (E₀):  -140548.811713 eV

Our DFT code, spin-polarised r²SCAN, polymorph S12, seeded moments: opposed 1 (some lines and columns)
Crystal: 51 atoms, lattice volume = 1469.493 Å³
Starting moments: Σ|m| = 51 μB on 51 of 51 sites
SCF iter   1: F=-140507.744183 eV  dr2=7.68e1  M=0.000 μB ∫|m|=5.949 μB
SCF iter   2: F=-140536.435194 eV  dr2=2.74e1  M=0.000 μB ∫|m|=4.420 μB
SCF iter  10: F=-140548.810406 eV  dr2=9.68e-5  M=0.000 μB ∫|m|=0.177 μB
SCF iter  18: F=-140548.811713 eV  dr2=1.48e-10  M=0.000 μB ∫|m|=0.000 μB
SCF converged after 18 iterations
Magnetization: 0.0000 μB (226.0000 up, 226.0000 down)
Absolute magnetization: 0.0001 μB (∫|ρ↑−ρ↓|, with the PAW one-centre terms)
E sigma→0 (E₀):  -140548.811713 eV

Our DFT code, spin-polarised r²SCAN, polymorph S12, seeded moments: opposed 2 (some lines and columns)
Crystal: 51 atoms, lattice volume = 1469.493 Å³
Starting moments: Σ|m| = 51 μB on 51 of 51 sites
SCF iter   1: F=-140507.927082 eV  dr2=7.66e1  M=0.000 μB ∫|m|=5.521 μB
SCF iter   2: F=-140536.469432 eV  dr2=2.74e1  M=0.000 μB ∫|m|=4.042 μB
SCF iter  10: F=-140548.810682 eV  dr2=8.79e-5  M=0.000 μB ∫|m|=0.151 μB
SCF iter  18: F=-140548.811713 eV  dr2=8.09e-11  M=0.000 μB ∫|m|=0.000 μB
SCF converged after 18 iterations
Magnetization: 0.0000 μB (226.0000 up, 226.0000 down)
Absolute magnetization: 0.0001 μB (∫|ρ↑−ρ↓|, with the PAW one-centre terms)
E sigma→0 (E₀):  -140548.811713 eV

Our DFT code, spin-polarised r²SCAN, polymorph S34, seeded moments: parallel (some lines and columns)
Crystal: 51 atoms, lattice volume = 1359.963 Å³
Starting moments: Σ|m| = 51 μB on 51 of 51 sites
SCF iter   1: F=-140501.234165 eV  dr2=8.50e1  M=0.002 μB ∫|m|=4.647 μB
SCF iter   2: F=-140534.079846 eV  dr2=2.99e1  M=0.000 μB ∫|m|=3.327 μB
SCF iter  10: F=-140548.505179 eV  dr2=6.44e-5  M=0.000 μB ∫|m|=0.176 μB
SCF iter  18: F=-140548.506247 eV  dr2=1.76e-10  M=0.000 μB ∫|m|=0.000 μB
SCF converged after 18 iterations
Magnetization: 0.0000 μB (226.0000 up, 226.0000 down)
Absolute magnetization: 0.0001 μB (∫|ρ↑−ρ↓|, with the PAW one-centre terms)
E sigma→0 (E₀):  -140548.506247 eV

Our DFT code, spin-polarised r²SCAN, polymorph S34, seeded moments: opposed 1 (some lines and columns)
Crystal: 51 atoms, lattice volume = 1359.963 Å³
Starting moments: Σ|m| = 51 μB on 51 of 51 sites
SCF iter   1: F=-140499.779464 eV  dr2=8.60e1  M=0.000 μB ∫|m|=5.899 μB
SCF iter   2: F=-140533.841458 eV  dr2=2.98e1  M=0.000 μB ∫|m|=4.327 μB
SCF iter  10: F=-140548.504812 eV  dr2=4.76e-5  M=0.000 μB ∫|m|=0.198 μB
SCF iter  18: F=-140548.506247 eV  dr2=1.09e-10  M=0.000 μB ∫|m|=0.000 μB
SCF converged after 18 iterations
Magnetization: 0.0000 μB (226.0000 up, 226.0000 down)
Absolute magnetization: 0.0002 μB (∫|ρ↑−ρ↓|, with the PAW one-centre terms)
E sigma→0 (E₀):  -140548.506247 eV

Our DFT code, spin-polarised r²SCAN, polymorph S34, seeded moments: opposed 2 (some lines and columns)
Crystal: 51 atoms, lattice volume = 1359.963 Å³
Starting moments: Σ|m| = 51 μB on 51 of 51 sites
SCF iter   1: F=-140499.988579 eV  dr2=8.58e1  M=0.000 μB ∫|m|=5.562 μB
SCF iter   2: F=-140533.887025 eV  dr2=2.98e1  M=0.000 μB ∫|m|=4.094 μB
SCF iter  10: F=-140548.505056 eV  dr2=4.39e-5  M=0.000 μB ∫|m|=0.176 μB
SCF iter  18: F=-140548.506247 eV  dr2=9.59e-11  M=0.000 μB ∫|m|=0.000 μB
SCF converged after 18 iterations
Magnetization: 0.0000 μB (226.0000 up, 226.0000 down)
Absolute magnetization: 0.0001 μB (∫|ρ↑−ρ↓|, with the PAW one-centre terms)
E sigma→0 (E₀):  -140548.506247 eV

Our DFT code, spin-polarised r²SCAN, polymorph S6, seeded moments: parallel (some lines and columns)
Crystal: 51 atoms, lattice volume = 1461.543 Å³
Starting moments: Σ|m| = 51 μB on 51 of 51 sites
SCF iter   1: F=-140505.651933 eV  dr2=7.96e1  M=0.001 μB ∫|m|=4.554 μB
SCF iter   2: F=-140535.934833 eV  dr2=2.81e1  M=0.000 μB ∫|m|=3.307 μB
SCF iter  10: F=-140548.808074 eV  dr2=8.69e-5  M=0.000 μB ∫|m|=0.155 μB
SCF iter  18: F=-140548.808942 eV  dr2=1.76e-10  M=0.000 μB ∫|m|=0.000 μB
SCF converged after 18 iterations
Magnetization: 0.0000 μB (226.0000 up, 226.0000 down)
Absolute magnetization: 0.0001 μB (∫|ρ↑−ρ↓|, with the PAW one-centre terms)
E sigma→0 (E₀):  -140548.808942 eV

Our DFT code, spin-polarised r²SCAN, polymorph S6, seeded moments: opposed 1 (some lines and columns)
Crystal: 51 atoms, lattice volume = 1461.543 Å³
Starting moments: Σ|m| = 51 μB on 51 of 51 sites
SCF iter   1: F=-140503.873648 eV  dr2=8.09e1  M=0.000 μB ∫|m|=6.010 μB
SCF iter   2: F=-140535.890924 eV  dr2=2.78e1  M=0.000 μB ∫|m|=4.420 μB
SCF iter  10: F=-140548.807538 eV  dr2=9.18e-5  M=0.000 μB ∫|m|=0.189 μB
SCF iter  18: F=-140548.808942 eV  dr2=1.77e-10  M=0.000 μB ∫|m|=0.000 μB
SCF converged after 18 iterations
Magnetization: 0.0000 μB (226.0000 up, 226.0000 down)
Absolute magnetization: 0.0001 μB (∫|ρ↑−ρ↓|, with the PAW one-centre terms)
E sigma→0 (E₀):  -140548.808942 eV

Our DFT code, spin-polarised r²SCAN, polymorph S6, seeded moments: opposed 2 (some lines and columns)
Crystal: 51 atoms, lattice volume = 1461.543 Å³
Starting moments: Σ|m| = 51 μB on 51 of 51 sites
SCF iter   1: F=-140504.239130 eV  dr2=8.06e1  M=0.000 μB ∫|m|=5.706 μB
SCF iter   2: F=-140535.921725 eV  dr2=2.78e1  M=0.000 μB ∫|m|=4.177 μB
SCF iter  10: F=-140548.807562 eV  dr2=8.78e-5  M=0.000 μB ∫|m|=0.186 μB
SCF iter  18: F=-140548.808942 eV  dr2=1.72e-10  M=0.000 μB ∫|m|=0.000 μB
SCF converged after 18 iterations
Magnetization: 0.0000 μB (226.0000 up, 226.0000 down)
Absolute magnetization: 0.0001 μB (∫|ρ↑−ρ↓|, with the PAW one-centre terms)
E sigma→0 (E₀):  -140548.808942 eV

Our DFT code, spin-polarised r²SCAN, polymorph S7, seeded moments: parallel (some lines and columns)
Crystal: 51 atoms, lattice volume = 1464.143 Å³
Starting moments: Σ|m| = 51 μB on 51 of 51 sites
SCF iter   1: F=-140504.958577 eV  dr2=7.99e1  M=0.183 μB ∫|m|=4.618 μB
SCF iter   2: F=-140536.205924 eV  dr2=2.77e1  M=0.000 μB ∫|m|=3.310 μB
SCF iter  10: F=-140548.797758 eV  dr2=9.20e-5  M=0.000 μB ∫|m|=0.149 μB
SCF iter  18: F=-140548.798580 eV  dr2=1.46e-10  M=0.000 μB ∫|m|=0.000 μB
SCF converged after 18 iterations
Magnetization: 0.0000 μB (226.0000 up, 226.0000 down)
Absolute magnetization: 0.0001 μB (∫|ρ↑−ρ↓|, with the PAW one-centre terms)
E sigma→0 (E₀):  -140548.798580 eV

Our DFT code, spin-polarised r²SCAN, polymorph S7, seeded moments: opposed 1 (some lines and columns)
Crystal: 51 atoms, lattice volume = 1464.143 Å³
Starting moments: Σ|m| = 51 μB on 51 of 51 sites
SCF iter   1: F=-140504.385343 eV  dr2=8.01e1  M=0.000 μB ∫|m|=6.004 μB
SCF iter   2: F=-140536.006466 eV  dr2=2.76e1  M=0.000 μB ∫|m|=4.413 μB
SCF iter  10: F=-140548.797134 eV  dr2=8.99e-5  M=0.000 μB ∫|m|=0.193 μB
SCF iter  18: F=-140548.798580 eV  dr2=1.58e-10  M=0.000 μB ∫|m|=0.000 μB
SCF converged after 18 iterations
Magnetization: 0.0000 μB (226.0000 up, 226.0000 down)
Absolute magnetization: 0.0001 μB (∫|ρ↑−ρ↓|, with the PAW one-centre terms)
E sigma→0 (E₀):  -140548.798580 eV

Our DFT code, spin-polarised r²SCAN, polymorph S7, seeded moments: opposed 2 (some lines and columns)
Crystal: 51 atoms, lattice volume = 1464.143 Å³
Starting moments: Σ|m| = 51 μB on 51 of 51 sites
SCF iter   1: F=-140504.703849 eV  dr2=7.98e1  M=0.000 μB ∫|m|=5.512 μB
SCF iter   2: F=-140536.031548 eV  dr2=2.77e1  M=0.000 μB ∫|m|=4.030 μB
SCF iter  10: F=-140548.797491 eV  dr2=9.41e-5  M=0.000 μB ∫|m|=0.163 μB
SCF iter  18: F=-140548.798580 eV  dr2=7.16e-11  M=0.000 μB ∫|m|=0.000 μB
SCF converged after 18 iterations
Magnetization: 0.0000 μB (226.0000 up, 226.0000 down)
Absolute magnetization: 0.0001 μB (∫|ρ↑−ρ↓|, with the PAW one-centre terms)
E sigma→0 (E₀):  -140548.798580 eV
